# A search for the whole electrode reaction for S9: Ra2HoIn2I13

Its self-consistent runs, the preliminary ones and those for corrections included. Energies and band edges depend on the cutoff and k-points, and different programs and functionals share no zero
| Program | Functional | Cutoff (eV) | Cell | Å³/atom | k-points | Energy (eV) | Pressure (GPa) | Largest force (eV/Å) |
| --- | --- | --- | --- | --- | --- | --- | --- | --- |
| VASP | r2scan+rvv10 (spin, 4f in the core) | 500 | Ho2I6 | 47.050 | 4 | −224.04359 |  | 0.0555 |
| VASP | r2scan+rvv10 (4f in the core) | 600 | Ho2I6 | 41.946 | 4 | −224.14514 | 0.015 | 0.0027 |
| VASP | r2scan+rvv10 (4f in the core) | 600 | Ho2I6 | 41.854 | 4 | −224.18281 | 0.009 | 0.0029 |
| VASP | r2scan+rvv10 (4f in the core) | 600 | Ho2I6 | 41.854 | 14 | −224.18326 | 0.004 | 0.0034 |
| VASP | r2scan+rvv10 (spin) | 500 | In2I6 | 41.817 | 10 | −195.37711 |  | 0.0607 |
| VASP | r2scan+rvv10 | 600 | In2I6 | 39.793 | 6 | −195.40604 | 0.001 | 0.0163 |
| VASP | r2scan+rvv10 | 600 | In2I6 | 39.793 | 24 | −195.42696 | −0.045 | 0.0297 |
| VASP | r2scan+rvv10 (spin) | 500 | Ra4I8 | 45.977 | 6 | −475.64024 |  | 0.1343 |
| VASP | r2scan+rvv10 | 600 | Ra4I8 | 44.560 | 5 | −475.71746 | 0.016 | 0.0119 |
| VASP | r2scan+rvv10 | 600 | Ra4I8 | 44.560 | 16 | −475.74414 | −0.025 | 0.0195 |
| VASP | r2scan+rvv10 (spin) | 500 | Ra1I8In2 | 57.382 | 4 | −313.45057 |  | 0.1263 |
| VASP | r2scan+rvv10 | 600 | Ra1I8In2 | 47.388 | 4 | −313.82586 | 0.010 | 0.0277 |
| VASP | r2scan+rvv10 | 600 | Ra1I8In2 | 47.654 | 4 | −313.80471 | −0.018 | 0.0197 |
| VASP | r2scan+rvv10 | 600 | Ra1I8In2 | 47.654 | 16 | −313.83330 | −0.040 | 0.0415 |
| VASP | r2scan+rvv10 (spin) | 500 | Li1I1 | 26.575 | 10 | −31.13830 |  | 0.0000 |
| VASP | r2scan+rvv10 | 600 | Li1I1 | 26.802 | 8 | −31.13117 | −0.007 | 0.0000 |
| VASP | r2scan+rvv10 | 600 | Li1I1 | 26.802 | 20 | −31.14551 | −0.154 | 0.0000 |
| VASP | r2scan+rvv10 (spin) | 500 | Li26In6 | 18.285 | 3 | −246.64157 |  | 0.0926 |
| VASP | r2scan+rvv10 | 600 | Li26In6 | 18.186 | 3 | −246.94818 | 0.023 | 0.0075 |
| VASP | r2scan+rvv10 | 600 | Li26In6 | 18.186 | 10 | −246.63064 | −0.139 | 0.0347 |
| VASP | r2scan+rvv10 (spin, 4f in the core) | 500 | Li2Ho1In1 | 19.369 | 8 | −64.39694 |  | 0.0000 |
| VASP | r2scan+rvv10 (4f in the core) | 600 | Li2Ho1In1 | 19.456 | 10 | −64.42798 | −0.014 | 0.0000 |
| VASP | r2scan+rvv10 (4f in the core) | 600 | Li2Ho1In1 | 19.456 | 56 | −64.44185 | −0.006 | 0.0000 |
| VASP | r2scan+rvv10 (spin) | 500 | Ra6Li3I14 | 42.894 | 3 | −778.69319 |  | 0.1991 |
| VASP | r2scan+rvv10 | 600 | Ra6Li3I14 | 42.092 | 3 | −778.95451 | −0.003 | 0.0188 |
| VASP | r2scan+rvv10 | 600 | Ra6Li3I14 | 42.092 | 16 | −778.96868 | −0.025 | 0.0349 |
| VASP | r2scan+rvv10 (spin) | 500 | Ra2Li4I8 | 40.173 | 4 | −361.75722 |  | 0.0723 |
| VASP | r2scan+rvv10 | 600 | Ra2Li4I8 | 39.234 | 4 | −361.81611 | 0.012 | 0.0125 |
| VASP | r2scan+rvv10 | 600 | Ra2Li4I8 | 39.234 | 9 | −361.82850 | −0.015 | 0.0128 |
| VASP | r2scan+rvv10 (spin) | 500 | Li4In2 | 18.707 | 16 | −62.73301 |  | 0.0625 |
| VASP | r2scan+rvv10 | 600 | Li4In2 | 18.393 | 24 | −62.84043 | −0.025 | 0.0091 |
| VASP | r2scan+rvv10 | 600 | Li4In2 | 18.393 | 80 | −62.80805 | −0.064 | 0.0248 |
| VASP | r2scan+rvv10 (spin, 4f in the core) | 500 | Li2Ho3In4 | 23.485 | 11 | −199.53773 |  | 0.0548 |
| VASP | r2scan+rvv10 (spin, 4f in the core) | 600 | Li2Ho3In4 | 23.431 | 18 | −199.62377 | 0.034 | 0.0119 |
| VASP | r2scan+rvv10 (spin, 4f in the core) | 600 | Li2Ho3In4 | 23.431 | 18 | −199.62375 | 0.024 | 0.0104 |
| VASP | r2scan+rvv10 (spin, 4f in the core) | 500 | Li2Ho3In4 | 23.431 | 36 | −199.55993 |  | 0.0592 |
| VASP | r2scan+rvv10 (4f in the core) | 500 | Li2Ho3In4 | 23.431 | 36 | −199.55946 |  | 0.0606 |
| VASP | r2scan+rvv10 (spin, 4f in the core) | 600 | Li2Ho3In4 | 23.431 | 69 | −199.58142 | −0.014 | 0.0508 |
